# A search for the first reaction for S1: Ce3Tl2Zn2O9

Its self-consistent runs, the preliminary ones and those for corrections included. Energies and band edges depend on the program, functional, cutoff and k-points
| Program | Functional | Cutoff (eV) | Cell | Å³/atom | k-points | Energy (eV) | Pressure (GPa) | Largest force (eV/Å) |
| --- | --- | --- | --- | --- | --- | --- | --- | --- |
| VASP | r2scan+rvv10 (spin) | 500 | Ce1O2 | 13.376 | 10 | −53.44395 |  | 0.0000 |
| VASP | r2scan+rvv10 | 600 | Ce1O2 | 13.320 | 8 | −53.45050 | −0.011 | 0.0000 |
| VASP | r2scan+rvv10 | 600 | Ce1O2 | 13.320 | 29 | −53.45073 | −0.040 | 0.0000 |
| VASP | r2scan+rvv10 (spin) | 500 | Tl4O2 | 23.968 | 8 | −226.03587 |  | 0.0510 |
| VASP | r2scan+rvv10 | 600 | Tl4O2 | 22.494 | 8 | −226.08005 | −0.036 | 0.0065 |
| VASP | r2scan+rvv10 | 600 | Tl4O2 | 22.494 | 21 | −226.05243 | 0.112 | 0.0413 |
| VASP | r2scan+rvv10 (spin) | 500 | Zn2O2 | 11.788 | 21 | −35.15906 |  | 0.0176 |
| VASP | r2scan+rvv10 | 600 | Zn2O2 | 11.757 | 10 | −35.15202 | −0.087 | 0.0009 |
| VASP | r2scan+rvv10 | 600 | Zn2O2 | 11.757 | 48 | −35.15797 | −0.015 | 0.0007 |
| VASP | r2scan+rvv10 (spin) | 500 | Tl16O24 | 14.914 | 3 | −1013.53063 |  | 0.0730 |
| VASP | r2scan+rvv10 | 600 | Tl16O24 | 14.783 | 4 | −1013.46541 | 0.061 | 0.0037 |
| VASP | r2scan+rvv10 | 600 | Tl16O24 | 14.783 | 11 | −1013.44477 | 0.025 | 0.0058 |
| VASP | r2scan+rvv10 (spin) | 500 | Tl8O6 | 20.018 | 8 | −466.07399 |  | 0.1276 |
| VASP | r2scan+rvv10 | 600 | Tl8O6 | 19.393 | 6 | −466.10870 | 0.031 | 0.0059 |
| VASP | r2scan+rvv10 | 600 | Tl8O6 | 19.393 | 28 | −466.11167 | −0.002 | 0.0152 |
